# Thermal expansion and heat capacity: Li2Cr2AsBr5, polymorph F2

The nominal charges in Li2Cr2AsBr5 are Li +1, Cr +3, As -3 and Br -1.

Thermal expansion and heat capacity of polymorph F2, from harmonic phonons in the learned potential
Polymorph F2's values are those of ordering F2-1 (Cm, 20 atoms) alone. It stands for 100% of the weight at 300 K, which is its own and that of any other orderings that weren't calculated and are assigned to it. It is periodic, so disorder among the sites isn't included.
| At 300 K | Value | Error bar | The bar covers |
| --- | --- | --- | --- |
| Volume expansion, first order (10⁻⁶/K) | 76.7 | ±28.0 | supercell, mesh and strain; the two theories |
| Volume expansion, quasi-harmonic over volume (10⁻⁶/K) | 104.7 | ±30.7 | the two theories; the fit's range |
| Grüneisen parameter, αBV/Cv | 0.89 | ±0.32 | supercell, mesh and strain; the two theories |
| Cp (J/(K mol of atoms)) | 24.23 | ±0.42 | supercell, mesh and strain; the expansion's bar |
| Vibrational entropy (J/(K mol of atoms)) | 37.69 | ±0.01 | supercell, mesh and strain |
| Static bulk modulus (GPa) | 19.3 | ±0.1 | supercell, mesh and strain |
| Bulk modulus, quasi-harmonic over volume (GPa) | 15.5 | ±1.0 | the fit's range |
| Cp (J/(g K)) | 0.409 | ±0.007 | supercell, mesh and strain; the expansion's bar |
| Debye temperature of the hot limit, from the mean square frequency (K) | 315 | not calculated | nothing |

Linear expansion of F2 at 300 K, to first order (10⁻⁶/K)
| Run | Along a | Along b | Along c | Least principal value | Middle | Greatest |
| --- | --- | --- | --- | --- | --- | --- |
| Main | 26.5 | 16.6 | 37.7 | 16.6 | 22.3 | 37.8 |
| Repeated with other settings | 25.1 | 16.6 | 37.4 | 16.6 | 20.8 | 37.5 |

Against temperature
| T (K) | Volume expansion, first order (10⁻⁶/K) | Volume expansion, quasi-harmonic over volume (10⁻⁶/K) | Cp, first order (J/(g K)) | Bulk modulus, quasi-harmonic over volume (GPa) |
| --- | --- | --- | --- | --- |
| 100 | 57.7 | 67.9 | 0.289 | 18.2 |
| 200 | 72.7 | 91.3 | 0.381 | 16.9 |
| 300 | 76.7 | 104.7 | 0.409 | 15.5 |
| 400 | 78.3 | 118.0 | 0.422 | 13.9 |
| 600 | 79.5 | none | 0.437 | none |

Sources of the error bar on the first-order volume expansion of F2, added in quadrature
| Source | Arithmetic | Change (10⁻⁶/K) |
| --- | --- | --- |
| supercell, mesh and strain | 74.91 − 76.72 | −1.81 |
| the two theories | 104.70 − 76.72 | 27.98 |

Limits and warnings
No bar covers anharmonicity beyond the quasi-harmonic level or the functional's error.
The potential has no spins, so magnetic order, its heat capacity and its coupling to the lattice are left out.
In F2 48% of the rms force at 600 K isn't harmonic, so its values at that temperature and above are rough.
For Li in F2 53% of the rms force isn't harmonic at 300 K, so that element's motion is rough from there.
No separate long-range electric term is added to the phonons, so the splitting of longitudinal from transverse optical modes is missing at Γ and rough near it.
Values above room temperature assume that the phase survives.

Wall time and hardware
The relaxation and the phonons at rest, under strain and at each volume, with their tests, in the learned potential, for F2 (20 atoms in the cell): 46 s on one H100 and 20 CPU cores, both shared with up to five other calculations.
